# HSE06 under pressure for S2: La2Cr5O18

Its self-consistent runs, the preliminary ones and those for corrections included. Energies and band edges depend on the cutoff and k-points, and different programs and functionals share no zero. A gap that is reported also takes in k-points off these meshes
| Program | Functional | Cutoff (eV) | Cell | Å³/atom | k-points | Energy (eV) | Band edges on its mesh (eV) | Pressure (GPa) | Largest force (eV/Å) |
| --- | --- | --- | --- | --- | --- | --- | --- | --- | --- |
| Our DFT code | r2scan+rvv10 | 500 | La2Cr5O18 | 15.098 | 33 | −39672.66434 | 3.1512 5.6795 | 0.019 | 0.0016 |
| Our DFT code | r2scan+rvv10 | 500 | La2Cr5O18 | 15.250 | 33 | −39672.65605 | 3.0315 5.5726 | −0.411 | 0.0006 |
| Our DFT code | r2scan+rvv10 | 500 | La2Cr5O18 | 15.250 | 33 | −39672.65973 | 3.0450 5.5614 | −0.261 | 0.0013 |
| Our DFT code | r2scan+rvv10 | 500 | La2Cr5O18 | 15.250 | 33 | −39672.65492 | 3.0524 5.5668 | −0.428 | 0.0008 |
| Our DFT code | r2scan+rvv10 | 500 | La2Cr5O18 | 15.098 | 33 | −39672.65696 | 3.1581 5.6725 | 0.166 | 0.0014 |
| Our DFT code | r2scan+rvv10 | 500 | La2Cr5O18 | 14.799 | 33 | −39672.65010 | 3.3808 5.9238 | 0.644 | 0.0014 |
| Our DFT code | r2scan+rvv10 | 500 | La2Cr5O18 | 15.403 | 33 | −39672.65064 | 2.9388 5.4476 | −0.538 | 0.0009 |
| Our DFT code | hse06 | 500 | La2Cr5O18 | 15.098 | 12 | −39604.11680 | 2.4878 6.1073 |  |  |
| Our DFT code | r2scan+rvv10 | 500 | La2Cr5O18 | 14.799 | 12 | −39672.65004 | 3.3808 5.9238 |  |  |
| Our DFT code | r2scan+rvv10 | 500 | La2Cr5O18 | 15.098 | 12 | −39672.66440 | 3.1512 5.6795 |  |  |
| Our DFT code | r2scan+rvv10 | 500 | La2Cr5O18 | 15.403 | 12 | −39672.65064 | 2.9387 5.4476 |  |  |
| Our DFT code | hse06 | 500 | La2Cr5O18 | 14.799 | 12 | −39604.00859 | 2.7155 6.3655 |  |  |
| Our DFT code | hse06 | 500 | La2Cr5O18 | 15.098 | 12 | −39604.11505 | 2.4921 6.1165 |  |  |
| Our DFT code | hse06 | 500 | La2Cr5O18 | 15.403 | 12 | −39604.19279 | 2.2788 5.8799 |  |  |
